# A search for the first reaction for S64: NaLi6Cr8CuO28

Its self-consistent runs, the preliminary ones and those for corrections included. Energies and band edges depend on the cutoff and k-points, and different programs and functionals share no zero
| Program | Functional | Cutoff (eV) | Cell | Å³/atom | k-points | Energy (eV) | Pressure (GPa) | Largest force (eV/Å) |
| --- | --- | --- | --- | --- | --- | --- | --- | --- |
| VASP | r2scan+rvv10 (spin) | 500 | Cr2O4 | 9.446 | 15 | −69.44684 |  | 0.5802 |
| VASP | r2scan+rvv10 (spin) | 600 | Cr2O4 | 9.347 | 24 | −69.55404 | 0.159 | 0.0104 |
| VASP | r2scan+rvv10 | 500 | Cr2O4 | 9.347 | 36 | −67.06453 |  | 0.4733 |
| VASP | r2scan+rvv10 (spin) | 500 | Cr2O4 | 9.347 | 36 | −69.50842 |  | 0.0402 |
| VASP | r2scan+rvv10 (spin) | 500 | Cr2O4 | 9.347 | 36 | −69.07031 |  | 0.0189 |
| VASP | r2scan+rvv10 (spin) | 500 | Cr4O8 | 9.347 | 27 | −138.33828 |  | 0.5509 |
| VASP | r2scan+rvv10 (spin) | 500 | Cr2O4 | 9.347 | 36 | −69.50250 |  | 0.0164 |
| VASP | r2scan+rvv10 (spin) | 500 | Cr4O8 | 9.347 | 28 | −138.38355 |  | 0.1858 |
| VASP | r2scan+rvv10 (spin) | 500 | Cr4O8 | 9.347 | 20 | −138.32255 |  | 0.5496 |
| VASP | r2scan+rvv10 (spin) | 500 | Cr2O4 | 10.667 | 33 | −68.79815 |  | 0.2760 |
| VASP | r2scan+rvv10 (spin) | 500 | Cr2O4 | 10.667 | 33 | −68.33418 |  | 0.6252 |
| VASP | r2scan+rvv10 (spin) | 500 | Cr4O8 | 10.667 | 18 | −136.88034 |  | 0.5671 |
| VASP | r2scan+rvv10 (spin) | 600 | Cr4O8 | 9.329 | 15 | −138.52762 | 0.012 | 0.0085 |
| VASP | r2scan+rvv10 (spin) | 600 | Cr2O4 | 9.347 | 90 | −69.55144 | 0.165 | 0.0389 |
| VASP | r2scan+rvv10 (spin) | 600 | Cr4O8 | 9.329 | 50 | −138.52613 | 0.019 | 0.0126 |
| VASP | r2scan+rvv10 (spin) | 500 | Cr2Cu2O8 | 11.784 | 12 | −117.66604 |  | 0.3391 |
| VASP | r2scan+rvv10 (spin) | 600 | Cr2Cu2O8 | 11.363 | 18 | −117.73341 | −0.039 | 0.0259 |
| VASP | r2scan+rvv10 | 500 | Cr2Cu2O8 | 11.363 | 32 | −117.34737 |  | 0.2234 |
| VASP | r2scan+rvv10 (spin) | 500 | Cr2Cu2O8 | 11.363 | 32 | −117.71003 |  | 0.0407 |
| VASP | r2scan+rvv10 (spin) | 500 | Cr2Cu2O8 | 11.363 | 32 | −117.71237 |  | 0.3214 |
| VASP | r2scan+rvv10 (spin) | 500 | Cr2Cu2O8 | 11.363 | 32 | −117.71005 |  | 0.0414 |
| VASP | r2scan+rvv10 (spin) | 500 | Cr4Cu4O16 | 11.363 | 22 | −235.30461 |  | 0.0439 |
| VASP | r2scan+rvv10 (spin) | 500 | Cr2Cu2O8 | 12.967 | 24 | −116.40309 |  | 2.3623 |
| VASP | r2scan+rvv10 (spin) | 500 | Cr2Cu2O8 | 12.967 | 24 | −116.38290 |  | 2.1810 |
| VASP | r2scan+rvv10 (spin) | 500 | Cr2Cu2O8 | 12.967 | 24 | −116.40309 |  | 2.3639 |
| VASP | r2scan+rvv10 (spin) | 600 | Cr2Cu2O8 | 11.459 | 12 | −117.76580 | −0.053 | 0.0131 |
| VASP | r2scan+rvv10 (spin) | 600 | Cr2Cu2O8 | 11.459 | 32 | −117.76660 | −0.052 | 0.0125 |
| VASP | r2scan+rvv10 (spin) | 500 | Li12Cr6O24 | 12.686 | 6 | −376.55253 |  | 0.2661 |
| VASP | r2scan+rvv10 | 600 | Li12Cr6O24 | 12.293 | 4 | −376.80298 | 0.001 | 0.0077 |
| VASP | r2scan+rvv10 | 600 | Li12Cr6O24 | 12.293 | 12 | −376.80164 | −0.055 | 0.0204 |
| VASP | r2scan+rvv10 (spin) | 500 | Li8Cr8O28 | 12.017 | 6 | −413.57593 |  | 0.5898 |
| VASP | r2scan+rvv10 | 600 | Li8Cr8O28 | 11.197 | 4 | −414.15874 | −0.019 | 0.0289 |
| VASP | r2scan+rvv10 | 600 | Li8Cr8O28 | 11.197 | 17 | −414.15630 | −0.060 | 0.0321 |
| VASP | r2scan+rvv10 (spin) | 500 | Na8Cr8O28 | 14.284 | 7 | −406.46930 |  | 0.4384 |
| VASP | r2scan+rvv10 | 600 | Na8Cr8O28 | 13.567 | 6 | −406.82836 | 0.008 | 0.0196 |
| VASP | r2scan+rvv10 | 600 | Na8Cr8O28 | 13.567 | 19 | −406.82998 | 0.039 | 0.0199 |
| VASP | r2scan+rvv10 (spin) | 500 | Cr2O4 | 9.441 | 15 | −69.49959 |  | 0.0066 |
| VASP | r2scan+rvv10 (spin) | 600 | Cr2O4 | 9.351 | 24 | −69.55397 | 0.070 | 0.0089 |
| VASP | r2scan+rvv10 | 500 | Cr2O4 | 9.351 | 36 | −67.06224 |  | 0.4784 |
| VASP | r2scan+rvv10 (spin) | 500 | Cr2O4 | 9.351 | 36 | −69.50834 |  | 0.0333 |
| VASP | r2scan+rvv10 (spin) | 500 | Cr2O4 | 9.351 | 36 | −69.07006 |  | 0.0233 |
| VASP | r2scan+rvv10 (spin) | 500 | Cr4O8 | 9.351 | 18 | −138.33702 |  | 0.5544 |
| VASP | r2scan+rvv10 (spin) | 500 | Cr2O4 | 9.351 | 36 | −69.50260 |  | 0.0087 |
| VASP | r2scan+rvv10 (spin) | 500 | Cr4O8 | 9.351 | 28 | −138.38333 |  | 0.1787 |
| VASP | r2scan+rvv10 (spin) | 500 | Cr4O8 | 9.351 | 20 | −138.32241 |  | 0.5362 |
| VASP | r2scan+rvv10 (spin) | 500 | Cr2O4 | 10.671 | 33 | −68.79477 |  | 0.2730 |
| VASP | r2scan+rvv10 (spin) | 500 | Cr2O4 | 10.671 | 33 | −68.33126 |  | 0.6328 |
| VASP | r2scan+rvv10 (spin) | 500 | Cr4O8 | 10.671 | 18 | −136.87305 |  | 0.5643 |
| VASP | r2scan+rvv10 (spin) | 600 | Cr2O4 | 9.351 | 90 | −69.55148 | 0.059 | 0.0321 |
| VASP | r2scan+rvv10 (spin) | 500 | Li4Cr4O14 | 13.058 | 9 | −206.85701 |  | 0.4272 |
| VASP | r2scan+rvv10 | 600 | Li4Cr4O14 | 12.621 | 6 | −207.03394 | −0.110 | 0.0251 |
| VASP | r2scan+rvv10 | 600 | Li4Cr4O14 | 12.621 | 24 | −207.03532 | −0.237 | 0.0273 |
| VASP | r2scan+rvv10 (spin) | 500 | Na4Cr4O14 | 14.420 | 14 | −203.07774 |  | 0.5308 |
| VASP | r2scan+rvv10 | 600 | Na4Cr4O14 | 13.364 | 7 | −203.35813 | −0.019 | 0.0157 |
| VASP | r2scan+rvv10 | 600 | Na4Cr4O14 | 13.364 | 38 | −203.35886 | −0.043 | 0.0163 |
| VASP | r2scan+rvv10 (spin) | 500 | Cu2O2 | 10.677 | 42 | −35.73753 |  | 0.0055 |
| VASP | r2scan+rvv10 (spin) | 600 | Cu2O2 | 10.638 | 57 | −35.72753 | −0.049 | 0.0028 |
| VASP | r2scan+rvv10 | 500 | Cu2O2 | 10.638 | 86 | −35.61277 |  | 0.0047 |
| VASP | r2scan+rvv10 (spin) | 500 | Cu2O2 | 10.638 | 86 | −35.73979 |  | 0.0046 |
| VASP | r2scan+rvv10 (spin) | 500 | Cu2O2 | 10.638 | 86 | −35.78829 |  | 0.0045 |
| VASP | r2scan+rvv10 (spin) | 500 | Cu4O4 | 10.638 | 48 | −71.57899 |  | 0.0021 |
| VASP | r2scan+rvv10 (spin) | 500 | Cu4O4 | 10.638 | 48 | −71.57279 |  | 0.0023 |
| VASP | r2scan+rvv10 (spin) | 500 | Cu4O4 | 10.638 | 50 | −71.60525 |  | 0.1669 |
| VASP | r2scan+rvv10 (spin) | 500 | Cu2O2 | 10.638 | 95 | −35.73916 |  | 0.0037 |
| VASP | r2scan+rvv10 (spin) | 500 | Cu8O8 | 10.638 | 24 | −143.19536 |  | 0.0030 |
| VASP | r2scan+rvv10 (spin) | 500 | Cu4O4 | 10.638 | 44 | −71.63943 |  | 0.0031 |
| VASP | r2scan+rvv10 (spin) | 500 | Cu2O2 | 10.638 | 88 | −35.73871 |  | 0.0046 |
| VASP | r2scan+rvv10 (spin) | 600 | Cu4O4 | 10.655 | 21 | −71.61339 | 0.177 | 0.0060 |
| VASP | r2scan+rvv10 | 600 | Cu2O2 | 10.623 | 57 | −35.60779 | −0.073 | 0.0116 |
| VASP | r2scan+rvv10 (spin) | 600 | Cu4O4 | 10.655 | 58 | −71.61342 | −0.103 | 0.0072 |
| VASP | r2scan+rvv10 | 600 | Cu2O2 | 10.623 | 728 | −35.60753 | −0.064 | 0.0119 |
| VASP | r2scan+rvv10 (spin) | 500 | Pt2O4 | 10.740 | 20 | −129.20267 |  | 0.1480 |
| VASP | r2scan+rvv10 | 600 | Pt2O4 | 10.629 | 20 | −129.21823 | 0.181 | 0.0192 |
| VASP | r2scan+rvv10 | 600 | Pt2O4 | 10.629 | 84 | −129.21918 | 0.134 | 0.0198 |
| VASP | r2scan+rvv10 | 600 | Pt2O4 | 10.629 | 63 | −129.21937 | 0.137 | 0.0199 |
| VASP | r2scan+rvv10 (spin) | 500 | Na4Cr2O8 | 13.442 | 12 | −121.52844 |  | 0.3292 |
| VASP | r2scan+rvv10 | 600 | Na4Cr2O8 | 13.158 | 8 | −121.58973 | 0.057 | 0.0113 |
| VASP | r2scan+rvv10 | 600 | Na4Cr2O8 | 13.158 | 32 | −121.59050 | 0.120 | 0.0107 |
| VASP | r2scan+rvv10 (spin) | 500 | Cu1O6Pt3 | 11.228 | 16 | −205.23628 |  | 0.1619 |
| VASP | r2scan+rvv10 (spin) | 600 | Cu1O6Pt3 | 11.085 | 20 | −205.23462 | 0.077 | 0.0070 |
| VASP | r2scan+rvv10 | 500 | Cu1O6Pt3 | 11.085 | 27 | −205.04800 |  | 0.0994 |
| VASP | r2scan+rvv10 (spin) | 500 | Cu1O6Pt3 | 11.085 | 27 | −205.23524 |  | 0.0189 |
| VASP | r2scan+rvv10 (spin) | 500 | Cu1O6Pt3 | 11.085 | 27 | −205.23525 |  | 0.0193 |
| VASP | r2scan+rvv10 (spin) | 500 | Cu1O6Pt3 | 11.085 | 27 | −205.23525 |  | 0.0191 |
| VASP | r2scan+rvv10 (spin) | 500 | Cu2O12Pt6 | 11.085 | 25 | −410.42316 |  | 0.0282 |
| VASP | r2scan+rvv10 (spin) | 500 | Cu1O6Pt3 | 11.085 | 33 | −205.22888 |  | 0.0272 |
| VASP | r2scan+rvv10 (spin) | 500 | Cu1O6Pt3 | 11.085 | 27 | −205.23524 |  | 0.0186 |
| VASP | r2scan+rvv10 (spin) | 600 | Cu1O6Pt3 | 11.085 | 80 | −205.22602 | 0.150 | 0.0164 |
| VASP | r2scan+rvv10 (spin) | 500 | Cr2O4 | 9.461 | 24 | −69.47463 |  | 0.1283 |
| VASP | r2scan+rvv10 (spin) | 600 | Cr2O4 | 9.354 | 35 | −69.55399 | −0.039 | 0.0063 |
| VASP | r2scan+rvv10 | 500 | Cr2O4 | 9.354 | 54 | −67.06571 |  | 0.4992 |
| VASP | r2scan+rvv10 (spin) | 500 | Cr2O4 | 9.354 | 54 | −69.51106 |  | 0.0340 |
| VASP | r2scan+rvv10 (spin) | 500 | Cr2O4 | 9.354 | 54 | −69.06635 |  | 0.0327 |
| VASP | r2scan+rvv10 (spin) | 500 | Cr4O8 | 9.354 | 27 | −138.34040 |  | 0.5396 |
| VASP | r2scan+rvv10 (spin) | 500 | Cr2O4 | 9.354 | 54 | −69.50243 |  | 0.0241 |
| VASP | r2scan+rvv10 (spin) | 500 | Cr4O8 | 9.354 | 35 | −138.38246 |  | 0.1920 |
| VASP | r2scan+rvv10 (spin) | 500 | Cr2O4 | 9.354 | 56 | −69.50778 |  | 0.0486 |
| VASP | r2scan+rvv10 (spin) | 500 | Cr4O8 | 9.354 | 30 | −138.32632 |  | 0.5344 |
| VASP | r2scan+rvv10 (spin) | 500 | Cr2O4 | 10.674 | 48 | −68.79099 |  | 0.2787 |
| VASP | r2scan+rvv10 (spin) | 500 | Cr2O4 | 10.674 | 48 | −68.32616 |  | 0.6172 |
| VASP | r2scan+rvv10 (spin) | 500 | Cr4O8 | 10.674 | 26 | −136.86800 |  | 0.5656 |
| VASP | r2scan+rvv10 (spin) | 600 | Cr4O8 | 9.326 | 20 | −138.52359 | 0.123 | 0.0120 |
| VASP | r2scan+rvv10 (spin) | 600 | Cr2O4 | 9.354 | 144 | −69.55137 | −0.036 | 0.0465 |
| VASP | r2scan+rvv10 (spin) | 600 | Cr4O8 | 9.326 | 80 | −138.52582 | 0.093 | 0.0137 |
| VASP | r2scan+rvv10 (spin) | 500 | Cr2O8Pt2 | 10.185 | 9 | −198.72006 |  | 0.2060 |
| VASP | r2scan+rvv10 (spin) | 600 | Cr2O8Pt2 | 10.117 | 13 | −198.76978 | 0.003 | 0.0124 |
| VASP | r2scan+rvv10 | 500 | Cr2O8Pt2 | 10.117 | 18 | −196.27853 |  | 0.9773 |
| VASP | r2scan+rvv10 (spin) | 500 | Cr2O8Pt2 | 10.117 | 18 | −198.72761 |  | 0.0202 |
| VASP | r2scan+rvv10 (spin) | 500 | Cr2O8Pt2 | 10.117 | 18 | −198.72761 |  | 0.0248 |
| VASP | r2scan+rvv10 (spin) | 500 | Cr2O8Pt2 | 10.117 | 18 | −198.51276 |  | 0.1052 |
| VASP | r2scan+rvv10 (spin) | 500 | Cr2O8Pt2 | 10.117 | 18 | −198.51276 |  | 0.1050 |
| VASP | r2scan+rvv10 (spin) | 500 | Cr4O16Pt4 | 10.117 | 18 | −397.21838 |  | 0.2838 |
| VASP | r2scan+rvv10 (spin) | 500 | Cr2O8Pt2 | 10.117 | 17 | −198.72324 |  | 0.0123 |
| VASP | r2scan+rvv10 (spin) | 500 | Cr2O8Pt2 | 11.545 | 18 | −197.15713 |  | 0.6037 |
| VASP | r2scan+rvv10 (spin) | 500 | Cr2O8Pt2 | 11.545 | 18 | −196.95762 |  | 0.7320 |
| VASP | r2scan+rvv10 (spin) | 500 | Cr2O8Pt2 | 11.545 | 18 | −196.95764 |  | 0.7336 |
| VASP | r2scan+rvv10 (spin) | 500 | Cr2O8Pt2 | 11.545 | 18 | −197.15712 |  | 0.6063 |
| VASP | r2scan+rvv10 (spin) | 600 | Cr2O8Pt2 | 10.117 | 59 | −198.77872 | −0.007 | 0.0171 |
| VASP | r2scan+rvv10 (spin) | 500 | Cu2Pt2O6 | 10.770 | 16 | −164.98123 |  | 0.4193 |
| VASP | r2scan+rvv10 (spin) | 600 | Cu2Pt2O6 | 10.696 | 20 | −165.00146 | 0.121 | 0.0335 |
| VASP | r2scan+rvv10 | 500 | Cu2Pt2O6 | 10.696 | 33 | −164.68448 |  | 0.2191 |
| VASP | r2scan+rvv10 (spin) | 500 | Cu2Pt2O6 | 10.696 | 33 | −164.81143 |  | 0.1003 |
| VASP | r2scan+rvv10 (spin) | 500 | Cu2Pt2O6 | 10.696 | 46 | −164.68443 |  | 0.2157 |
| VASP | r2scan+rvv10 (spin) | 500 | Cu2Pt2O6 | 10.696 | 33 | −165.00769 |  | 0.0494 |
| VASP | r2scan+rvv10 (spin) | 500 | Cu4Pt4O12 | 10.696 | 25 | −329.63279 |  | 0.0945 |
| VASP | r2scan+rvv10 (spin) | 500 | Cu2Pt2O6 | 10.696 | 33 | −164.81143 |  | 0.0997 |
| VASP | r2scan+rvv10 (spin) | 500 | Cu2Pt2O6 | 10.696 | 33 | −164.82195 |  | 0.2179 |
| VASP | r2scan+rvv10 (spin) | 500 | Cu4Pt4O12 | 10.696 | 17 | −330.02940 |  | 0.0730 |
| VASP | r2scan+rvv10 (spin) | 600 | Cu2Pt2O6 | 10.696 | 80 | −164.80885 | 0.186 | 0.0968 |
| VASP | r2scan+rvv10 (spin) | 500 | Li2Cr2Pt2O8 | 10.728 | 8 | −213.43386 |  | 0.1405 |
| VASP | r2scan+rvv10 (spin) | 600 | Li2Cr2Pt2O8 | 10.653 | 8 | −213.48219 | 0.032 | 0.0098 |
| VASP | r2scan+rvv10 | 500 | Li2Cr2Pt2O8 | 10.653 | 8 | −208.41374 |  | 0.5605 |
| VASP | r2scan+rvv10 (spin) | 500 | Li2Cr2Pt2O8 | 10.653 | 8 | −213.44422 |  | 0.0217 |
| VASP | r2scan+rvv10 (spin) | 500 | Li2Cr2Pt2O8 | 10.653 | 8 | −213.47260 |  | 0.1282 |
| VASP | r2scan+rvv10 (spin) | 500 | Li4Cr4Pt4O16 | 10.653 | 14 | −426.91055 |  | 0.1952 |
| VASP | r2scan+rvv10 (spin) | 500 | Li2Cr2Pt2O8 | 10.653 | 18 | −213.44277 |  | 0.0220 |
| VASP | r2scan+rvv10 (spin) | 500 | Li4Cr4Pt4O16 | 10.653 | 10 | −426.95885 |  | 0.1122 |
| VASP | r2scan+rvv10 (spin) | 500 | Li2Cr2Pt2O8 | 10.653 | 13 | −213.44174 |  | 0.0239 |
| VASP | r2scan+rvv10 (spin) | 600 | Li2Cr2Pt2O8 | 10.653 | 27 | −213.50984 | −0.109 | 0.1026 |

Further known sources of error: forms, sites, paths or phases that the search missed.
